# A shear to the peak of the stress for S12: Ba4Ti3Si3

Its self-consistent runs, the preliminary ones and those for corrections included. Energies and band edges depend on the cutoff and k-points, and different programs and functionals share no zero
| Program | Functional | Cutoff (eV) | Cell | Å³/atom | k-points | Energy (eV) | Pressure (GPa) | Largest force (eV/Å) |
| --- | --- | --- | --- | --- | --- | --- | --- | --- |
| Our DFT code | r2scan+rvv10 | 500 | Ba24Ti18Si18 | 32.209 | 11 | −199677.46894 | 0.000 | 0.0024 |
| Our DFT code | r2scan+rvv10 | 500 | Ba24Ti18Si18 | 32.209 | 30 | −199677.46800 | −0.000 | 0.0058 |
| Our DFT code | r2scan+rvv10 | 500 | Ba24Ti18Si18 | 32.209 | 19 | −199677.45827 | 0.002 | 0.0013 |
| Our DFT code | r2scan+rvv10 | 500 | Ba24Ti18Si18 | 32.531 | 19 | −199677.41190 | −0.372 | 0.0017 |
| Our DFT code | r2scan+rvv10 | 500 | Ba24Ti18Si18 | 32.531 | 19 | −199677.41213 | −0.365 | 0.0013 |
| Our DFT code | r2scan+rvv10 | 500 | Ba24Ti18Si18 | 32.531 | 19 | −199677.43047 | −0.219 | 0.0005 |
| Our DFT code | r2scan+rvv10 | 500 | Ba24Ti18Si18 | 32.209 | 19 | −199677.44502 | 0.004 | 0.0020 |
| Our DFT code | r2scan+rvv10 | 500 | Ba24Ti18Si18 | 32.209 | 19 | −199677.45291 | −0.002 | 0.0012 |
| Our DFT code | r2scan+rvv10 | 500 | Ba24Ti18Si18 | 32.211 | 19 | −199677.45828 | 0.000 | 0.0017 |
| Our DFT code | r2scan+rvv10 | 500 | Ba24Ti18Si18 | 32.218 | 19 | −199677.35663 | 0.007 | 0.0017 |
| Our DFT code | r2scan+rvv10 | 500 | Ba24Ti18Si18 | 32.223 | 19 | −199677.35701 | 0.000 | 0.0003 |
| Our DFT code | r2scan+rvv10 | 500 | Ba24Ti18Si18 | 32.239 | 19 | −199677.04299 | 0.026 | 0.0008 |
| Our DFT code | r2scan+rvv10 | 500 | Ba24Ti18Si18 | 32.256 | 19 | −199677.04501 | 0.003 | 0.0009 |
| Our DFT code | r2scan+rvv10 | 500 | Ba24Ti18Si18 | 32.288 | 19 | −199676.57245 | 0.028 | 0.0010 |
| Our DFT code | r2scan+rvv10 | 500 | Ba24Ti18Si18 | 32.318 | 19 | −199676.57483 | −0.001 | 0.0010 |
| Our DFT code | r2scan+rvv10 | 500 | Ba24Ti18Si18 | 32.380 | 19 | −199676.58735 | −0.119 | 0.0006 |
| Our DFT code | r2scan+rvv10 | 500 | Ba24Ti18Si18 | 32.395 | 19 | −199676.89252 | −0.117 | 0.0008 |
| Our DFT code | r2scan+rvv10 | 500 | Ba24Ti18Si18 | 32.333 | 19 | −199677.11069 | −0.073 | 0.0007 |
| Our DFT code | r2scan+rvv10 | 500 | Ba24Ti18Si18 | 32.282 | 19 | −199677.23314 | −0.029 | 0.0012 |
| Our DFT code | r2scan+rvv10 | 500 | Ba24Ti18Si18 | 32.263 | 19 | −199677.25767 | −0.001 | 0.0011 |
| Our DFT code | r2scan+rvv10 | 500 | Ba24Ti18Si18 | 32.267 | 19 | −199677.25771 | 0.000 | 0.0002 |
